# More states and competing phases in DFT: KRbTa3AuO9

DFT here is VASP in r²SCAN+rVV10.

Rb2Ta4O11, as DFT relaxed it:
R-3c; a 6.315, b 6.315, c 37.158, α 90.0, β 90.0, γ 120.0
Rb 12c 0.000 0.000 0.176
Ta 18e 0.633 0.633 0.250
Ta 6b 0.333 0.667 0.167
O 36f 0.109 0.711 0.134
O 18e 0.422 0.088 0.083
O 12c 0.667 0.333 0.240
Rb has 10 O at 2.72–3.17 Å; Ta has 6 O at 1.95–2.05 Å.

The relaxation of Rb2Ta4O11 on the coarser k-mesh, printed by the script:
step   energy/eV  volume/Å³  force/(eV/Å)  pressure/GPa  cycles
   1  -699.43061    424.881        0.0986         1.263      11
   2  -699.44776    427.384        0.0121         0.236      17
   3  -699.44766    428.066        0.0059        -0.289      16
   4  -699.44791    427.709        0.0023        -0.114      14

VASP's OSZICAR for Rb2Ta4O11, on the final 5×4×2 k-mesh:
       N       E                     dE             d eps       ncg     rms          rms(c)
DAV:   1    -0.699551458725E+03   -0.69955E+03   -0.12063E+01  9800   0.152E+01    0.109E+02
DAV:   2    -0.699460769054E+03    0.90690E-01   -0.72805E-01 12913   0.647E+00    0.705E+01
DAV:   3    -0.699466840071E+03   -0.60710E-02   -0.30797E-01 11480   0.258E+00    0.395E+00
DAV:   4    -0.699457726832E+03    0.91132E-02   -0.42462E-02 12882   0.148E+00    0.382E+00
DAV:   5    -0.699456202811E+03    0.15240E-02   -0.13023E-02 12000   0.469E-01    0.197E+00
DAV:   6    -0.699456193794E+03    0.90174E-05   -0.27553E-03 12656   0.260E-01    0.112E+00
DAV:   7    -0.699456029609E+03    0.16419E-03   -0.10546E-03 13928   0.224E-01    0.256E-01
DAV:   8    -0.699456047258E+03   -0.17650E-04   -0.18484E-04 10168   0.477E-02    0.210E-01
DAV:   9    -0.699456027313E+03    0.19945E-04   -0.53561E-05  8248   0.469E-02    0.341E-01
DAV:  10    -0.699456026472E+03    0.84106E-06   -0.28309E-05  6096   0.192E-02
   1 F= -.69945603E+03 E0= -.69945603E+03  d E =-.565987E-23

KRbTa2O6, as DFT relaxed it:
Cm; a 5.664, b 5.663, c 8.008, α 90.0, β 90.0, γ 90.0
K 2a 0.497 0.000 0.151
Rb 2a 0.498 0.000 0.650
Ta 2a 0.994 0.000 0.904
Ta 2a 0.994 0.000 0.400
O 2a 0.000 0.000 0.649
O 4b 0.251 0.750 0.394
O 4b 0.251 0.750 0.904
O 2a 0.001 0.000 0.149
Rb has 12 O at 2.82–2.87 Å; K has 12 O at 2.79–2.85 Å; Ta has 6 O at 1.96–2.05 Å.

The relaxation of KRbTa2O6 on the coarser k-mesh, printed by the script:
step   energy/eV  volume/Å³  force/(eV/Å)  pressure/GPa  cycles
   1  -189.44824    128.761        0.1895         1.009      10
   2  -189.45506    128.967         0.044         0.071      13
   3  -189.45549    128.887        0.0124         0.023      16
   4  -189.48397    128.887        0.1333         0.006      11
   5  -189.48893    128.557         0.045         0.099      15
   6  -189.49004    128.439        0.0223         0.102      14
   7  -189.49039    128.425        0.0082         0.013      14

VASP's OSZICAR for KRbTa2O6, on the final 6×6×3 k-mesh:
       N       E                     dE             d eps       ncg     rms          rms(c)
DAV:   1    -0.189551506193E+03   -0.18955E+03   -0.29715E+00  5200   0.119E+01    0.597E+01
DAV:   2    -0.189490267943E+03    0.61238E-01   -0.31703E-01  7200   0.552E+00    0.379E+01
DAV:   3    -0.189492918885E+03   -0.26509E-02   -0.48015E-02  6136   0.156E+00    0.499E+00
DAV:   4    -0.189490623768E+03    0.22951E-02   -0.58978E-03  7120   0.580E-01    0.210E+00
DAV:   5    -0.189490381154E+03    0.24261E-03   -0.25556E-03  6592   0.243E-01    0.785E-01
DAV:   6    -0.189490405695E+03   -0.24541E-04   -0.23322E-04  6656   0.111E-01    0.194E-01
DAV:   7    -0.189490391597E+03    0.14098E-04   -0.10049E-04  6464   0.746E-02    0.441E-01
DAV:   8    -0.189490385092E+03    0.65047E-05   -0.16280E-05  4600   0.215E-02    0.171E-01
DAV:   9    -0.189490383683E+03    0.14094E-05   -0.10952E-05  4256   0.165E-02
   1 F= -.18949038E+03 E0= -.18949038E+03  d E =-.323321E-42

RbAuO2, as DFT relaxed it:
Cmcm; a 4.450, b 12.353, c 6.030, α 90.0, β 90.0, γ 90.0
Rb 4c 0.000 0.704 0.750
Au 4c 0.500 0.503 0.250
O 8f 0.500 0.607 0.505
Rb has 6 O at 2.80–2.92 Å; Au has 4 O at 2.01 Å.

The relaxation of RbAuO2 on the coarser k-mesh, printed by the script:
step   energy/eV  volume/Å³  force/(eV/Å)  pressure/GPa  cycles
   1  -160.70603    176.981        0.0678        -1.179      14
   2  -160.72459    173.461        0.0692        -0.577      17
   3  -160.73842     168.78        0.0262         0.155      16
   4  -160.74415    167.016        0.0221         0.264      21
   5  -160.74866    165.499         0.018         0.092      15
   6  -160.74875    165.729        0.0038         -0.02      16

VASP's OSZICAR for RbAuO2, on the final 6×4×4 k-mesh:
       N       E                     dE             d eps       ncg     rms          rms(c)
DAV:   1    -0.161361786377E+03   -0.16136E+03   -0.41927E+00  7168   0.442E+01    0.334E+01
DAV:   2    -0.160734303474E+03    0.62748E+00   -0.16334E+00  7808   0.285E+01    0.200E+01
DAV:   3    -0.160748273751E+03   -0.13970E-01   -0.28556E-01  7680   0.694E+00    0.845E+00
DAV:   4    -0.160750029753E+03   -0.17560E-02   -0.50500E-02  8248   0.190E+00    0.876E+00
DAV:   5    -0.160749011011E+03    0.10187E-02   -0.62945E-03  7960   0.634E-01    0.639E+00
DAV:   6    -0.160748813608E+03    0.19740E-03   -0.14956E-03  8400   0.351E-01    0.446E+00
DAV:   7    -0.160748036264E+03    0.77734E-03   -0.63035E-03  8344   0.998E-01    0.275E-01
DAV:   8    -0.160748014385E+03    0.21879E-04   -0.10078E-03  7920   0.399E-01    0.291E-01
DAV:   9    -0.160748028613E+03   -0.14229E-04   -0.22144E-04  8400   0.111E-01    0.617E-01
DAV:  10    -0.160748027559E+03    0.10538E-05   -0.24718E-05  6344   0.463E-02    0.428E-01
DAV:  11    -0.160748028828E+03   -0.12682E-05   -0.26965E-05  4616   0.234E-02    0.299E-02
DAV:  12    -0.160748028242E+03    0.58529E-06   -0.33898E-06  3768   0.200E-02
   1 F= -.16074803E+03 E0= -.16074803E+03  d E =-.879576E-24

KAuO2, as DFT relaxed it:
Pmmm; a 3.017, b 3.512, c 5.797, α 90.0, β 90.0, γ 90.0
K 1g 0.000 0.500 0.500
Au 1a 0.000 0.000 0.000
O 2s 0.500 0.000 0.770
K has 8 O at 2.79 Å; Au has 4 O at 2.01 Å.

The relaxation of KAuO2 on the coarser k-mesh, printed by the script:
step  energy/eV  volume/Å³  force/(eV/Å)  pressure/GPa  cycles
   1  -72.84864     63.654        0.0593        -1.049       8
   2    -72.857     62.387         0.064        -0.118      11
   3   -72.8617     61.435        0.0064         0.109       9

VASP's OSZICAR for KAuO2, on the final 8×7×4 k-mesh:
       N       E                     dE             d eps       ncg     rms          rms(c)
DAV:   1    -0.728804565199E+02   -0.72880E+02   -0.72518E-01  5976   0.130E+01    0.535E+00
DAV:   2    -0.728614296598E+02    0.19027E-01   -0.78012E-02  8944   0.527E+00    0.238E+00
DAV:   3    -0.728612420390E+02    0.18762E-03   -0.89590E-03  8912   0.180E+00    0.147E+00
DAV:   4    -0.728608609811E+02    0.38106E-03   -0.16973E-03  8136   0.577E-01    0.150E-01
DAV:   5    -0.728608390816E+02    0.21900E-04   -0.23766E-04  8392   0.152E-01    0.108E-01
DAV:   6    -0.728608471452E+02   -0.80636E-05   -0.30750E-05  7592   0.867E-02    0.382E-02
DAV:   7    -0.728608403383E+02    0.68069E-05   -0.12850E-05  8968   0.821E-02    0.707E-03
DAV:   8    -0.728608405603E+02   -0.22204E-06   -0.29553E-06  5152   0.975E-03
   1 F= -.72860841E+02 E0= -.72860841E+02  d E =-.841083E-19

RbAu2O4, as DFT relaxed it:
I41/a (origin choice 1); a 6.649, b 6.649, c 10.112, α 90.0, β 90.0, γ 90.0
Rb 4b 0.000 0.000 0.500
Au 8c 0.250 0.500 0.375
O 16f 0.749 0.147 0.706
Rb has 8 O at 2.84–2.92 Å; Au has 4 O at 1.97 Å.

The relaxation of RbAu2O4 on the coarser k-mesh, printed by the script:
step   energy/eV  volume/Å³  force/(eV/Å)  pressure/GPa  cycles
   1  -283.62099    228.904        0.0739        -0.813      25
   2  -283.64405    224.344        0.0774         0.228      20
   3  -283.65384     222.56        0.0631        -0.029      18
   4  -283.65992    223.521        0.0112         0.016      15

VASP's OSZICAR for RbAu2O4, on the final 6×6×7 k-mesh:
       N       E                     dE             d eps       ncg     rms          rms(c)
DAV:   1     0.355573467964E+04    0.35557E+04   -0.73182E+04 41408   0.223E+03
DAV:   2     0.349233792913E+03   -0.32065E+04   -0.29967E+04 41088   0.107E+03
DAV:   3    -0.294690146250E+03   -0.64392E+03   -0.60669E+03 69828   0.611E+02
DAV:   4    -0.378027383969E+03   -0.83337E+02   -0.80701E+02 69904   0.256E+02
DAV:   5    -0.386971556081E+03   -0.89442E+01   -0.87931E+01 73400   0.835E+01
DAV:   6    -0.388080729675E+03   -0.11092E+01   -0.10970E+01 71704   0.230E+01    0.220E+02
DAV:   7    -0.287644059445E+03    0.10044E+03   -0.62574E+01 68184   0.992E+01    0.347E+01
DAV:   8    -0.283768905987E+03    0.38752E+01   -0.17076E+01 74864   0.433E+01    0.402E+01
DAV:   9    -0.283838074533E+03   -0.69169E-01   -0.16560E+00 71672   0.113E+01    0.407E+01
DAV:  10    -0.283703414084E+03    0.13466E+00   -0.32631E+00 63208   0.183E+01    0.200E+01
DAV:  11    -0.283646187845E+03    0.57226E-01   -0.75879E-01 66910   0.119E+01    0.621E+00
DAV:  12    -0.283668777287E+03   -0.22589E-01   -0.16256E-01 71688   0.271E+00    0.382E+00
DAV:  13    -0.283666365103E+03    0.24122E-02   -0.24551E-02 72492   0.275E+00    0.118E+00
DAV:  14    -0.283666896039E+03   -0.53094E-03   -0.49847E-03 71912   0.664E-01    0.764E-01
DAV:  15    -0.283667659395E+03   -0.76336E-03   -0.22324E-03 73912   0.386E-01    0.725E-01
DAV:  16    -0.283668024945E+03   -0.36555E-03   -0.73757E-04 73384   0.217E-01    0.541E-01
DAV:  17    -0.283668029221E+03   -0.42764E-05   -0.18341E-04 73256   0.160E-01    0.354E-01
DAV:  18    -0.283668036857E+03   -0.76356E-05   -0.14182E-04 71600   0.952E-02    0.411E-02
DAV:  19    -0.283668036226E+03    0.63051E-06   -0.19206E-05 42504   0.434E-02
   1 F= -.28366804E+03 E0= -.28365653E+03  d E =-.230041E-01  mag=     1.9999

AuO, as DFT relaxed it:
C2/c; a 13.117, b 3.687, c 5.620, α 90.0, β 113.9, γ 90.0
Au 4a 0.000 0.000 0.000
Au 4c 0.250 0.250 0.000
O 8f 0.165 0.898 0.125
Au has 2 or 4 O at 2.02 Å.

The relaxation of AuO on the coarser k-mesh, printed by the script:
step   energy/eV  volume/Å³  force/(eV/Å)  pressure/GPa  cycles
   1  -221.57118    129.953        0.0287        -1.402       9
   2   -221.5992    127.348        0.0425        -0.221      11
   3  -221.61903    125.681        0.0386        -0.106      10
   4  -221.62546    124.196        0.0199         0.065      12

VASP's OSZICAR for AuO, on the final 9×7×6 k-mesh:
       N       E                     dE             d eps       ncg     rms          rms(c)
DAV:   1    -0.221646634383E+03   -0.22165E+03   -0.23603E+00 35024   0.207E+01    0.912E+00
DAV:   2    -0.221629670554E+03    0.16964E-01   -0.16577E-01 39200   0.854E+00    0.492E+00
DAV:   3    -0.221630577984E+03   -0.90743E-03   -0.41032E-02 39200   0.375E+00    0.265E+00
DAV:   4    -0.221630117604E+03    0.46038E-03   -0.83829E-03 41184   0.166E+00    0.144E-01
DAV:   5    -0.221630000833E+03    0.11677E-03   -0.12511E-03 38752   0.458E-01    0.838E-02
DAV:   6    -0.221629992832E+03    0.80010E-05   -0.27236E-04 41016   0.200E-01    0.866E-02
DAV:   7    -0.221630000073E+03   -0.72410E-05   -0.44279E-05 32840   0.132E-01    0.234E-02
DAV:   8    -0.221630000856E+03   -0.78298E-06   -0.57329E-06 16736   0.567E-02
   1 F= -.22163000E+03 E0= -.22162657E+03  d E =-.686720E-02

Au3O4, as DFT relaxed it:
P21/c; a 3.854, b 9.093, c 5.684, α 90.0, β 105.9, γ 90.0
Au 4e 0.221 0.138 0.948
Au 2d 0.500 0.500 0.000
O 4e 0.448 0.309 0.170
O 4e 0.046 0.047 0.229
Au has 4 O at 2.02–2.08 Å.

The relaxation of Au3O4 on the coarser k-mesh, printed by the script:
step   energy/eV  volume/Å³  force/(eV/Å)  pressure/GPa  cycles
   1  -344.03156    195.572         0.221        -1.076      21
   2  -344.05092    191.664        0.2283         0.523      17
   3  -344.09554    191.152        0.0602         0.141      16
   4  -344.09728    191.598         0.015        -0.058      12

VASP's OSZICAR for Au3O4, on the final 9×6×4 k-mesh:
       N       E                     dE             d eps       ncg     rms          rms(c)
DAV:   1     0.529924557754E+04    0.52992E+04   -0.81661E+04 35848   0.265E+03
DAV:   2     0.662680749810E+03   -0.46366E+04   -0.44516E+04 36720   0.128E+03
DAV:   3    -0.289035029225E+03   -0.95172E+03   -0.89508E+03 60028   0.742E+02
DAV:   4    -0.434407860606E+03   -0.14537E+03   -0.13747E+03 62480   0.322E+02
DAV:   5    -0.448577583144E+03   -0.14170E+02   -0.13677E+02 64392   0.113E+02
DAV:   6    -0.449662494777E+03   -0.10849E+01   -0.10599E+01 64112   0.283E+01    0.623E+01
DAV:   7    -0.347280667191E+03    0.10238E+03   -0.54573E+01 58968   0.981E+01    0.389E+01
DAV:   8    -0.343919557601E+03    0.33611E+01   -0.20938E+01 67200   0.478E+01    0.357E+01
DAV:   9    -0.344306797401E+03   -0.38724E+00   -0.16668E+00 61280   0.115E+01    0.330E+01
DAV:  10    -0.344096113932E+03    0.21068E+00   -0.47539E-01 60352   0.973E+00    0.191E+01
DAV:  11    -0.344113127806E+03   -0.17014E-01   -0.50115E-01 59296   0.745E+00    0.516E+00
DAV:  12    -0.344109453915E+03    0.36739E-02   -0.56356E-02 64816   0.277E+00    0.295E+00
DAV:  13    -0.344107101087E+03    0.23528E-02   -0.10160E-02 60640   0.917E-01    0.219E+00
DAV:  14    -0.344106526086E+03    0.57500E-03   -0.96476E-03 58720   0.745E-01    0.101E+00
DAV:  15    -0.344107080310E+03   -0.55422E-03   -0.15088E-03 63168   0.288E-01    0.579E-01
DAV:  16    -0.344107381019E+03   -0.30071E-03   -0.32591E-04 58944   0.235E-01    0.150E-01
DAV:  17    -0.344107396593E+03   -0.15574E-04   -0.28853E-05 42752   0.581E-02    0.868E-02
DAV:  18    -0.344107410466E+03   -0.13873E-04   -0.25570E-05 35376   0.549E-02    0.193E-02
DAV:  19    -0.344107411153E+03   -0.68690E-06   -0.45827E-06 21936   0.283E-02
   1 F= -.34410741E+03 E0= -.34409418E+03  d E =-.264704E-01  mag=     1.1201

Rb3Ta8O21, as DFT relaxed it:
P63/mcm; a 9.166, b 9.166, c 12.162, α 90.0, β 90.0, γ 120.0
Rb 6g 0.593 0.593 0.750
Ta 12k 0.753 0.753 0.095
Ta 4d 0.667 0.333 0.000
O 12k 0.804 0.804 0.574
O 6g 0.792 0.792 0.250
O 24l 0.689 0.520 0.406
Rb has 12 O at 2.89–3.23 Å; Ta has 6 O at 1.91–2.10 Å.

The relaxation of Rb3Ta8O21 on the coarser k-mesh, printed by the script:
step    energy/eV  volume/Å³  force/(eV/Å)  pressure/GPa  cycles
   1  -1343.96012    890.776        0.4287        -0.559      14
   2  -1344.10005    886.687        0.0665         -0.13      14
   3  -1344.10514    884.594        0.0226         0.062      13
   4  -1343.97866    884.594        0.1656         0.081       9
   5  -1343.98704    884.859        0.0248         0.108      12

VASP's OSZICAR for Rb3Ta8O21, on the final 4×4×3 k-mesh:
       N       E                     dE             d eps       ncg     rms          rms(c)
DAV:   1    -0.134405064219E+04   -0.13441E+04   -0.21188E+01  6660   0.154E+01    0.155E+02
DAV:   2    -0.134401444429E+04    0.36198E-01   -0.83062E-01  8670   0.396E+00    0.102E+02
DAV:   3    -0.134402357751E+04   -0.91332E-02   -0.39991E-01  8670   0.189E+00    0.171E+01
DAV:   4    -0.134401145042E+04    0.12127E-01   -0.31868E-02  9195   0.851E-01    0.116E+01
DAV:   5    -0.134400603651E+04    0.54139E-02   -0.32555E-02  8805   0.566E-01    0.636E-01
DAV:   6    -0.134400587746E+04    0.15905E-03   -0.23943E-03  9090   0.239E-01    0.396E-01
DAV:   7    -0.134400586842E+04    0.90352E-05   -0.34412E-04  8385   0.788E-02    0.544E-01
DAV:   8    -0.134400586429E+04    0.41329E-05   -0.69708E-05  4305   0.278E-02
   1 F= -.13440059E+04 E0= -.13439870E+04  d E =-.376521E-01

RbTa3O8, as DFT relaxed it:
C2/c; a 9.946, b 12.125, c 5.324, α 90.0, β 91.8, γ 90.0
Rb 4e 0.500 0.363 0.250
Ta 4e 0.500 0.829 0.250
Ta 8f 0.740 0.088 0.267
O 8f 0.365 0.701 0.325
O 8f 0.171 0.023 0.504
O 8f 0.607 0.835 0.572
O 8f 0.378 0.074 0.915
Rb has 8 O at 2.58–2.89 Å; Ta has 5 or 6 O at 1.87–2.10 Å.

The relaxation of RbTa3O8 on the coarser k-mesh, printed by the script:
step   energy/eV  volume/Å³  force/(eV/Å)  pressure/GPa  cycles
   1  -500.05156    327.349        0.1867        -0.792      11
   2  -500.09548     320.83        0.2405         0.522      13
   3  -500.11227    319.984        0.0776         0.056      12
   4  -500.11383     320.56        0.0256         0.223      12
   5  -500.11395    320.832        0.0112        -0.068      13

VASP's OSZICAR for RbTa3O8, on the final 5×3×3 k-mesh:
       N       E                     dE             d eps       ncg     rms          rms(c)
DAV:   1    -0.500344005483E+03   -0.50034E+03   -0.96242E+00  5552   0.200E+01    0.956E+01
DAV:   2    -0.500123322483E+03    0.22068E+00   -0.97493E-01  6516   0.111E+01    0.628E+01
DAV:   3    -0.500136254011E+03   -0.12932E-01   -0.44352E-01  6048   0.357E+00    0.763E+00
DAV:   4    -0.500122458516E+03    0.13795E-01   -0.55473E-02  6668   0.176E+00    0.361E+00
DAV:   5    -0.500118732830E+03    0.37257E-02   -0.29884E-02  6648   0.107E+00    0.205E+00
DAV:   6    -0.500118776749E+03   -0.43919E-04   -0.37032E-03  6616   0.548E-01    0.781E-01
DAV:   7    -0.500118574559E+03    0.20219E-03   -0.12682E-03  5944   0.256E-01    0.502E-01
DAV:   8    -0.500118584448E+03   -0.98891E-05   -0.21427E-04  6384   0.966E-02    0.290E-01
DAV:   9    -0.500118577587E+03    0.68611E-05   -0.51711E-05  5280   0.445E-02
   1 F= -.50011858E+03 E0= -.50011858E+03  d E =-.414960E-26

KTa3O8, as DFT relaxed it:
Cmcm; a 3.801, b 21.217, c 8.867, α 90.0, β 90.0, γ 90.0
K 4c 0.000 0.985 0.250
Ta 4c 0.500 0.740 0.250
Ta 8f 0.000 0.632 0.443
O 4c 0.000 0.587 0.250
O 4c 0.000 0.715 0.250
O 8f 0.000 0.704 0.592
O 8f 0.000 0.843 0.593
O 8f 0.000 0.568 0.931
K has 6 O at 2.73–2.88 Å; Ta has 5 or 6 O at 1.76–2.24 Å, not counting any longer bonds.

The relaxation of KTa3O8 on the coarser k-mesh, printed by the script:
step   energy/eV  volume/Å³  force/(eV/Å)  pressure/GPa  cycles
   1  -485.24598    362.545        0.2886        -0.309      11
   2  -485.25457    355.334        0.2953         1.071      10
   3  -485.27164    357.524        0.0195         0.078      13
   4  -485.27192     357.58         0.003        -0.054      16

VASP's OSZICAR for KTa3O8, on the final 6×3×2 k-mesh:
       N       E                     dE             d eps       ncg     rms          rms(c)
DAV:   1    -0.485573482053E+03   -0.48557E+03   -0.79871E+00  4880   0.167E+01    0.922E+01
DAV:   2    -0.485381317541E+03    0.19216E+00   -0.12199E+00  5608   0.967E+00    0.583E+01
DAV:   3    -0.485293400318E+03    0.87917E-01   -0.38929E-01  5808   0.514E+00    0.210E+00
DAV:   4    -0.485281444394E+03    0.11956E-01   -0.11272E-01  5744   0.291E+00    0.236E+00
DAV:   5    -0.485278905801E+03    0.25386E-02   -0.28731E-02  5816   0.843E-01    0.774E-01
DAV:   6    -0.485278372993E+03    0.53281E-03   -0.42082E-03  5880   0.485E-01    0.255E-01
DAV:   7    -0.485278163383E+03    0.20961E-03   -0.94064E-04  5568   0.212E-01    0.936E-02
DAV:   8    -0.485278128529E+03    0.34854E-04   -0.53970E-04  5480   0.981E-02    0.599E-02
DAV:   9    -0.485278123097E+03    0.54317E-05   -0.52213E-05  4648   0.480E-02
   1 F= -.48527812E+03 E0= -.48527812E+03  d E =-.537496E-23

Rb3Ta4AuO12, as DFT relaxed it:
P-1; a 6.518, b 10.139, c 10.323, α 104.2, β 91.3, γ 97.5
Rb 2i 0.658 0.058 0.806
Rb 2i 0.263 0.117 0.594
Rb 2i 0.008 0.407 0.793
Ta 2i 0.742 0.272 0.463
Ta 2i 0.192 0.824 0.849
Ta 2i 0.252 0.212 0.027
Ta 2i 0.205 0.345 0.353
Au 2i 0.519 0.443 0.852
O 2i 0.870 0.832 0.796
O 2i 0.694 0.176 0.588
O 2i 0.452 0.291 0.409
O 2i 0.764 0.464 0.571
O 2i 0.276 0.890 0.691
O 2i 0.959 0.237 0.005
O 2i 0.706 0.605 0.825
O 2i 0.050 0.284 0.489
O 2i 0.543 0.195 0.089
O 2i 0.211 0.021 0.944
O 2i 0.337 0.278 0.879
O 2i 0.115 0.651 0.712
Rb has 6 to 9 O at 2.72–3.29 Å; Ta has 6 O at 1.81–2.31 Å; Au has 2 O at 2.00 Å.

The relaxation of Rb3Ta4AuO12 on the coarser k-mesh, printed by the script:
step   energy/eV  volume/Å³  force/(eV/Å)  pressure/GPa  cycles
   1  -846.63832    652.147        0.2769         0.837      11
   2  -846.59808    665.269          0.26        -0.625      19
   3  -846.65785    654.737        0.0281        -0.067      24

VASP's OSZICAR for Rb3Ta4AuO12, on the final 4×3×3 k-mesh:
       N       E                     dE             d eps       ncg     rms          rms(c)
DAV:   1    -0.846668593599E+03   -0.84667E+03   -0.12349E+01 10960   0.180E+01    0.106E+02
DAV:   2    -0.846690620707E+03   -0.22027E-01   -0.83074E-01 15888   0.517E+00    0.693E+01
DAV:   3    -0.846708956445E+03   -0.18336E-01   -0.27601E-01 15384   0.300E+00    0.516E+00
DAV:   4    -0.846701443385E+03    0.75131E-02   -0.55477E-02 15744   0.135E+00    0.348E+00
DAV:   5    -0.846700593318E+03    0.85007E-03   -0.45501E-02 15936   0.115E+00    0.127E+00
DAV:   6    -0.846700219081E+03    0.37424E-03   -0.72580E-03 15752   0.519E-01    0.499E-01
DAV:   7    -0.846700277005E+03   -0.57924E-04   -0.16134E-03 15816   0.213E-01    0.333E-01
DAV:   8    -0.846700356970E+03   -0.79965E-04   -0.63066E-04 16208   0.118E-01    0.264E-01
DAV:   9    -0.846700348951E+03    0.80188E-05   -0.10923E-04 11760   0.591E-02
   1 F= -.84670035E+03 E0= -.84670035E+03  d E =-.260896E-11
